# Ordering by a cluster expansion and Monte Carlo: Si4SnPbO12

DFT here is VASP in r²SCAN+rVV10.

## The cells

The lattice of Si4SnPbO12 (F1), in its primitive cell (Å, degrees and fractional coordinates), with the shared sites' fillings Sn 0.5, Pb 0.5
P-31m; a 4.648, b 4.648, c 4.404, α 90.0, β 90.0, γ 120.0
Si 0.667 0.333 0.500
Si 0.333 0.667 0.500
Sn/Pb 0.000 0.000 0.000
O 0.366 0.366 0.719
O 0.000 0.634 0.719
O 0.634 0.000 0.719
O 0.634 0.634 0.281
O 0.000 0.366 0.281
O 0.366 0.000 0.281

The last line of VASP's OSZICAR on the fine mesh, in eV for the primitive cell
F1-1, 18 atoms: 1 F= -.22847006E+03 E0= -.22847006E+03  d E =-.801543E-24
O2, 54 atoms: 1 F= -.68532996E+03 E0= -.68532996E+03  d E =-.119702E-11
O3, 54 atoms: 1 F= -.68531533E+03 E0= -.68531533E+03  d E =-.110626-111
O4, 36 atoms: 1 F= -.45687410E+03 E0= -.45687410E+03  d E =-.136610E-89
O5, 36 atoms: 1 F= -.45683529E+03 E0= -.45683529E+03  d E =-.664184E-61
O6, 54 atoms: 1 F= -.68523804E+03 E0= -.68523804E+03  d E =-.840876-122
O7, 54 atoms: 1 F= -.68519851E+03 E0= -.68519851E+03  d E =-.202549-145
O8, 18 atoms: 1 F= -.22839541E+03 E0= -.22839541E+03  d E =-.927611-144
F1-SQS, 54 atoms: 1 F= -.68517779E+03 E0= -.68517779E+03  d E =-.144399E-74
O10, 36 atoms: 1 F= -.45678364E+03 E0= -.45678364E+03  d E =-.535843-131
O11, 36 atoms: 1 F= -.45676727E+03 E0= -.45676727E+03  d E =-.392652E-56
O12, 54 atoms: 1 F= -.68513921E+03 E0= -.68513921E+03  d E =-.220233E-88
O13, 36 atoms: 1 F= -.45674210E+03 E0= -.45674210E+03  d E =-.294931-130
O14, 36 atoms: 1 F= -.45673991E+03 E0= -.45673991E+03  d E =-.364169-143
O15, 18 atoms: 1 F= -.22836907E+03 E0= -.22836907E+03  d E =-.662976E-85

Orderings in DFT, in meV per atom from the lowest. Those without an earlier name are named O with their rank
| Ordering | Atoms | Space group | Volume (Å³/atom) | Gap in r²SCAN+rVV10 (eV) | DFT | Predicted with it left out |
| --- | --- | --- | --- | --- | --- | --- |
| F1-1 | 18 | P-31m | 9.35 | 2.275 | 0.00 | −0.08 |
| O2 | 54 | P-1 | 9.34 | 2.250 | 1.49 | 1.58 |
| O3 | 54 | Cm | 9.34 | 2.259 | 1.76 | 1.94 |
| O4 | 36 | C2/c | 9.35 | 2.274 | 1.83 | 1.71 |
| O5 | 36 | P-1 | 9.34 | 2.234 | 2.91 | 2.83 |
| O6 | 54 | P2/m | 9.35 | 2.241 | 3.19 | 3.15 |
| O7 | 54 | P2/m | 9.34 | 2.260 | 3.92 | 3.74 |
| O8 | 18 | P2/m | 9.35 | 2.331 | 4.15 | 3.98 |
| F1-SQS | 54 | R-3m | 9.34 | 2.381 | 4.30 | 4.32 |
| O10 | 36 | P2_1/m | 9.34 | 2.350 | 4.35 | 4.51 |
| O11 | 36 | C2/m | 9.34 | 2.374 | 4.80 | 4.98 |
| O12 | 54 | Pm | 9.34 | 2.338 | 5.02 | 4.99 |
| O13 | 36 | P2_1/m | 9.34 | 2.315 | 5.50 | 5.47 |
| O14 | 36 | C2/m | 9.34 | 2.227 | 5.56 | 5.53 |
| O15 | 18 | C2/m | 9.35 | 2.314 | 5.61 | 5.55 |

## The lowest new orderings as DFT relaxed them

O4: a 4.676, b 8.888, c 9.238, α 61.2, β 90.0, γ 90.0
Si 0.751 0.299 0.916
Si 0.251 0.215 0.084
Sn 0.750 0.373 0.254
O 0.940 0.116 0.061
O 0.374 0.020 0.250
O 0.440 0.177 0.939
O 0.071 0.400 0.929
O 0.111 0.238 0.250
O 0.571 0.329 0.071
Si 0.749 0.785 0.916
Si 0.249 0.701 0.084
Pb 0.750 0.878 0.245
O 0.929 0.600 0.071
O 0.389 0.512 0.250
O 0.429 0.671 0.929
O 0.060 0.884 0.939
O 0.126 0.730 0.250
O 0.560 0.823 0.061
Si 0.250 0.540 0.417
Si 0.750 0.460 0.583
Sn 0.250 0.627 0.746
O 0.435 0.360 0.565
O 0.874 0.270 0.750
O 0.933 0.424 0.433
O 0.565 0.640 0.435
O 0.611 0.488 0.750
O 0.067 0.576 0.567
Si 0.250 0.043 0.417
Si 0.750 0.957 0.583
Pb 0.250 0.122 0.755
O 0.433 0.857 0.567
O 0.889 0.762 0.750
O 0.935 0.924 0.435
O 0.567 0.143 0.433
O 0.626 0.980 0.750
O 0.065 0.076 0.565
Energy 1.83 meV per atom.

O5: a 4.674, b 6.446, c 12.028, α 94.9, β 90.0, γ 111.3
Si 0.165 0.331 0.671
Si 0.581 0.165 0.585
Pb 0.871 0.745 0.625
O 0.334 0.294 0.543
O 0.681 0.109 0.446
O 0.896 0.419 0.604
O 0.420 0.205 0.717
O 0.319 0.891 0.554
O 0.852 0.075 0.649
Si 0.669 0.336 0.163
Si 0.085 0.168 0.081
Sn 0.378 0.754 0.124
O 0.827 0.292 0.033
O 0.191 0.109 0.945
O 0.397 0.431 0.103
O 0.919 0.209 0.208
O 0.809 0.891 0.055
O 0.355 0.075 0.144
Si 0.915 0.832 0.919
Si 0.331 0.664 0.837
Sn 0.622 0.246 0.876
O 0.081 0.791 0.792
O 0.426 0.606 0.699
O 0.645 0.925 0.856
O 0.173 0.708 0.967
O 0.053 0.388 0.808
O 0.603 0.569 0.897
Si 0.419 0.835 0.415
Si 0.835 0.669 0.329
Pb 0.129 0.255 0.375
O 0.580 0.795 0.283
O 0.947 0.612 0.192
O 0.148 0.925 0.351
O 0.666 0.706 0.457
O 0.574 0.394 0.301
O 0.104 0.581 0.396
Energy 2.91 meV per atom.

O8: a 4.442, b 4.674, c 8.102, α 90.0, β 90.0, γ 90.0
Si 0.000 0.500 0.664
Si 0.000 0.000 0.830
Sn 0.500 0.000 0.500
O 0.777 0.818 0.680
O 0.788 0.314 0.812
O 0.782 0.362 0.500
O 0.212 0.686 0.812
O 0.223 0.182 0.680
O 0.218 0.638 0.500
Si 0.000 0.000 0.170
Si 0.000 0.500 0.336
Pb 0.500 0.500 0.000
O 0.788 0.314 0.188
O 0.777 0.818 0.320
O 0.783 0.874 0.000
O 0.223 0.182 0.320
O 0.212 0.686 0.188
O 0.217 0.126 0.000
Energy 4.15 meV per atom.

O10: a 4.441, b 8.095, c 9.351, α 90.0, β 90.0, γ 90.0
Si 0.499 0.083 0.377
Si 0.501 0.917 0.623
Sn 0.001 0.250 0.625
O 0.282 0.069 0.535
O 0.289 0.935 0.781
O 0.286 0.250 0.313
O 0.718 0.931 0.465
O 0.724 0.068 0.714
O 0.723 0.250 0.445
Si 0.501 0.084 0.873
Si 0.499 0.916 0.127
Pb 1.000 0.250 0.125
O 0.283 0.063 0.031
O 0.276 0.932 0.286
O 0.279 0.250 0.805
O 0.717 0.937 0.969
O 0.711 0.065 0.219
O 0.712 0.250 0.938
Si 0.499 0.584 0.127
Si 0.499 0.417 0.377
Sn 0.999 0.750 0.375
O 0.276 0.568 0.286
O 0.282 0.431 0.535
O 0.288 0.750 0.062
O 0.711 0.435 0.219
O 0.718 0.569 0.465
O 0.721 0.750 0.195
Si 0.501 0.583 0.623
Si 0.501 0.416 0.873
Pb 0.000 0.750 0.875
O 0.289 0.565 0.781
O 0.283 0.437 0.031
O 0.277 0.750 0.555
O 0.724 0.432 0.714
O 0.717 0.563 0.969
O 0.714 0.750 0.687
Energy 4.35 meV per atom.

O11: a 6.447, b 6.447, c 9.237, α 102.7, β 70.7, γ 77.8
Si 0.585 0.665 0.746
Si 0.166 0.834 0.000
Pb 0.375 0.250 0.876
O 0.460 0.794 0.959
O 0.078 0.929 0.215
O 0.874 0.610 0.736
O 0.286 0.707 0.785
O 0.165 0.581 0.041
O 0.633 0.392 0.759
Si 0.834 0.166 0.000
Si 0.415 0.335 0.254
Pb 0.625 0.750 0.124
O 0.714 0.293 0.215
O 0.326 0.430 0.466
O 0.118 0.108 0.990
O 0.540 0.206 0.041
O 0.417 0.080 0.291
O 0.882 0.892 0.010
Si 0.082 0.669 0.254
Si 0.667 0.833 0.500
Sn 0.876 0.250 0.374
O 0.964 0.792 0.466
O 0.583 0.920 0.709
O 0.367 0.608 0.241
O 0.789 0.708 0.291
O 0.674 0.570 0.534
O 0.126 0.390 0.264
Si 0.333 0.167 0.500
Si 0.918 0.331 0.746
Sn 0.124 0.750 0.626
O 0.211 0.292 0.709
O 0.835 0.419 0.959
O 0.623 0.110 0.487
O 0.036 0.208 0.534
O 0.922 0.071 0.785
O 0.377 0.890 0.513
Energy 4.80 meV per atom.

O13: a 6.448, b 6.447, c 8.097, α 90.0, β 90.0, γ 93.0
Si 0.128 0.878 0.417
Si 0.378 0.627 0.583
Sn 0.373 0.127 0.750
O 0.113 0.675 0.561
O 0.334 0.450 0.750
O 0.857 0.925 0.432
O 0.397 0.826 0.430
O 0.416 0.805 0.750
O 0.143 0.075 0.568
Si 0.622 0.373 0.417
Si 0.872 0.122 0.583
Pb 0.878 0.622 0.750
O 0.603 0.174 0.570
O 0.830 0.950 0.750
O 0.360 0.423 0.436
O 0.887 0.325 0.439
O 0.919 0.294 0.750
O 0.640 0.577 0.564
Si 0.872 0.122 0.917
Si 0.128 0.878 0.083
Pb 0.122 0.378 0.250
O 0.857 0.925 0.068
O 0.081 0.706 0.250
O 0.603 0.174 0.930
O 0.143 0.075 0.932
O 0.170 0.050 0.250
O 0.887 0.325 0.061
Si 0.378 0.627 0.917
Si 0.622 0.373 0.083
Sn 0.627 0.873 0.250
O 0.360 0.423 0.064
O 0.584 0.195 0.250
O 0.113 0.675 0.939
O 0.640 0.577 0.936
O 0.666 0.550 0.250
O 0.397 0.826 0.070
Energy 5.50 meV per atom.

O14: a 6.447, b 6.447, c 9.235, α 70.7, β 102.7, γ 77.8
Si 0.164 0.585 0.246
Si 0.333 0.167 0.500
Sn 0.251 0.124 0.127
O 0.421 0.398 0.398
O 0.609 0.987 0.622
O 0.292 0.782 0.145
O 0.077 0.354 0.352
O 0.391 0.013 0.378
O 0.210 0.466 0.105
Si 0.666 0.334 0.000
Si 0.831 0.918 0.246
Sn 0.749 0.876 0.873
O 0.927 0.147 0.145
O 0.105 0.742 0.363
O 0.790 0.534 0.895
O 0.571 0.106 0.105
O 0.887 0.765 0.122
O 0.708 0.218 0.855
Si 0.667 0.833 0.500
Si 0.836 0.415 0.754
Pb 0.751 0.373 0.377
O 0.923 0.646 0.648
O 0.113 0.235 0.878
O 0.796 0.023 0.398
O 0.579 0.602 0.602
O 0.895 0.258 0.637
O 0.706 0.725 0.352
Si 0.169 0.082 0.754
Si 0.334 0.666 0.000
Pb 0.249 0.627 0.623
O 0.429 0.894 0.895
O 0.608 0.490 0.118
O 0.294 0.275 0.648
O 0.073 0.853 0.855
O 0.392 0.510 0.882
O 0.204 0.977 0.602
Energy 5.56 meV per atom.

O15: a 4.676, b 6.449, c 6.449, α 77.8, β 111.2, γ 111.2
Si 0.748 0.415 0.082
Si 0.252 0.585 0.918
Pb 0.500 0.500 0.500
O 0.041 0.678 0.040
O 0.502 0.861 0.861
O 0.545 0.545 0.172
O 0.959 0.322 0.960
O 0.020 0.643 0.643
O 0.455 0.455 0.828
Si 0.252 0.918 0.585
Si 0.748 0.082 0.415
Sn 0.000 0.000 0.000
O 0.545 0.172 0.545
O 0.980 0.357 0.357
O 0.041 0.040 0.678
O 0.455 0.828 0.455
O 0.498 0.139 0.139
O 0.959 0.960 0.322
Energy 5.61 meV per atom.

## Every temperature

Canonical Monte Carlo (mchammer), cooling 16 boxes of 12×12×12 cells with 1728 shared sites, for about 94 kept sweeps at each temperature. Energies are from the lowest ordering in DFT, and ± is the standard error over the boxes. Vibrations are left out. The random limit has 3.88 meV per atom (± 0.08 over refits, for its height over the lowest ordering's fitted energy), and an entropy of 0.0770 k per atom, from which the rest is integrated. Its error grows on cooling, and can take it below zero
| T (K) | Energy (meV/atom) | Heat capacity (k per shared site) | Entropy (k/atom) | Free energy (meV/atom) |
| --- | --- | --- | --- | --- |
| 40000 | 3.88 ± 0.00 | 0.000 ± 0.000 | 0.0770 | −261.59 |
| 16000 | 3.85 ± 0.00 | 0.000 ± 0.000 | 0.0770 | −102.32 |
| 9000 | 3.83 ± 0.00 | 0.001 ± 0.000 | 0.0770 | −55.87 |
| 6000 | 3.80 ± 0.00 | 0.001 ± 0.000 | 0.0769 | −35.98 |
| 4000 | 3.76 ± 0.00 | 0.003 ± 0.000 | 0.0768 | −22.72 |
| 3000 | 3.71 ± 0.00 | 0.006 ± 0.000 | 0.0767 | −16.11 |
| 2400 | 3.66 ± 0.00 | 0.010 ± 0.000 | 0.0765 | −12.15 |
| 2000 | 3.62 ± 0.00 | 0.016 ± 0.001 | 0.0762 | −9.52 |
| 1700 | 3.56 ± 0.00 | 0.023 ± 0.001 | 0.0759 | −7.55 |
| 1450 | 3.49 ± 0.00 | 0.035 ± 0.002 | 0.0754 | −5.92 |
| 1200 | 3.39 ± 0.00 | 0.057 ± 0.004 | 0.0745 | −4.31 |
| 1050 | 3.30 ± 0.00 | 0.071 ± 0.003 | 0.0735 | −3.35 |
| 900 | 3.16 ± 0.00 | 0.108 ± 0.005 | 0.0719 | −2.41 |
| 780 | 3.00 ± 0.00 | 0.177 ± 0.008 | 0.0697 | −1.68 |
| 696 | 2.82 ± 0.00 | 0.267 ± 0.007 | 0.0668 | −1.18 |
| 680 | 2.78 ± 0.00 | 0.280 ± 0.014 | 0.0661 | −1.09 |
| 642 | 2.66 ± 0.00 | 0.393 ± 0.013 | 0.0639 | −0.88 |
| 615 | 2.54 ± 0.00 | 0.498 ± 0.017 | 0.0617 | −0.73 |
| 600 | 2.42 ± 0.01 | 0.882 ± 0.079 | 0.0594 | −0.65 |
| 562 | 1.80 ± 0.02 | 1.652 ± 0.155 | 0.0471 | −0.48 |
| 535 | 1.38 ± 0.01 | 1.395 ± 0.075 | 0.0382 | −0.38 |
| 520 | 1.18 ± 0.01 | 1.072 ± 0.051 | 0.0337 | −0.33 |
| 508 | 1.05 ± 0.01 | 0.976 ± 0.044 | 0.0308 | −0.30 |
| 482 | 0.80 ± 0.00 | 0.818 ± 0.056 | 0.0250 | −0.24 |
| 450 | 0.57 ± 0.00 | 0.567 ± 0.033 | 0.0193 | −0.18 |
| 428 | 0.45 ± 0.01 | 0.468 ± 0.026 | 0.0160 | −0.14 |
| 390 | 0.27 ± 0.01 | 0.297 ± 0.022 | 0.0111 | −0.10 |
| 340 | 0.12 ± 0.01 | 0.176 ± 0.026 | 0.0061 | −0.06 |
| 300 | 0.06 ± 0.01 | 0.099 ± 0.026 | 0.0040 | −0.04 |
| 260 | 0.02 ± 0.00 | 0.026 ± 0.006 | 0.0022 | −0.03 |
| 225 | 0.00 ± 0.00 | 0.020 ± 0.009 | 0.0011 | −0.03 |
| 195 | −0.01 ± 0.00 | 0.010 ± 0.004 | 0.0007 | −0.02 |
| 170 | −0.02 ± 0.00 | 0.003 ± 0.003 | 0.0004 | −0.02 |
| 145 | −0.02 ± 0.00 | 0.005 ± 0.004 | 0.0002 | −0.02 |
| 125 | −0.02 ± 0.00 | 0.000 ± 0.000 | 0.0001 | −0.02 |
| 105 | −0.02 ± 0.00 | 0.000 ± 0.000 | −0.0002 | −0.02 |
| 90 | −0.02 ± 0.00 | 0.000 ± 0.000 | −0.0002 | −0.02 |
| 75 | −0.02 ± 0.00 | 0.000 ± 0.000 | −0.0003 | −0.02 |
| 62 | −0.02 ± 0.00 | 0.000 ± 0.000 | −0.0003 | −0.02 |
| 50 | −0.02 ± 0.00 | 0.000 ± 0.000 | −0.0003 | −0.02 |
| 40 | −0.02 ± 0.00 | 0.000 ± 0.000 | −0.0003 | −0.02 |

Order of Sn/Pb in those boxes. α is the Warren–Cowley parameter of a shell, with its number of neighbours: negative where unlike neighbours are commoner than by chance. The strongest wave's share of the occupations' variance, and the correlation beyond a quarter of the box along each axis (a root mean square), are near 0 without long-range order
| T (K) | α at 4.40 Å (2) | α at 4.65 Å (6) | α at 6.40 Å (12) | α at 8.05 Å (6) | α at 8.81 Å (2) | Strongest wave | Far along a | Far along b | Far along c |
| --- | --- | --- | --- | --- | --- | --- | --- | --- | --- |
| 40000 | −0.001 | 0.002 | −0.002 | −0.001 | −0.005 | 0.009 | 0.02 | 0.03 | 0.03 |
| 16000 | 0.004 | 0.007 | −0.001 | −0.001 | 0.004 | 0.008 | 0.03 | 0.02 | 0.03 |
| 9000 | 0.001 | 0.014 | −0.003 | 0.000 | 0.005 | 0.009 | 0.03 | 0.03 | 0.03 |
| 6000 | −0.002 | 0.020 | −0.004 | 0.000 | 0.003 | 0.009 | 0.03 | 0.03 | 0.02 |
| 4000 | −0.002 | 0.032 | −0.007 | 0.001 | 0.003 | 0.009 | 0.03 | 0.03 | 0.03 |
| 3000 | −0.005 | 0.043 | −0.009 | 0.003 | 0.006 | 0.009 | 0.03 | 0.03 | 0.03 |
| 2400 | −0.007 | 0.056 | −0.012 | 0.006 | 0.007 | 0.009 | 0.03 | 0.02 | 0.02 |
| 2000 | −0.009 | 0.069 | −0.015 | 0.007 | 0.010 | 0.009 | 0.03 | 0.03 | 0.03 |
| 1700 | −0.012 | 0.084 | −0.018 | 0.010 | 0.010 | 0.010 | 0.02 | 0.03 | 0.02 |
| 1450 | −0.016 | 0.102 | −0.022 | 0.018 | 0.016 | 0.010 | 0.03 | 0.03 | 0.03 |
| 1200 | −0.029 | 0.125 | −0.030 | 0.026 | 0.017 | 0.011 | 0.03 | 0.03 | 0.03 |
| 1050 | −0.035 | 0.151 | −0.038 | 0.037 | 0.023 | 0.013 | 0.03 | 0.03 | 0.03 |
| 900 | −0.058 | 0.189 | −0.052 | 0.058 | 0.029 | 0.015 | 0.03 | 0.03 | 0.03 |
| 780 | −0.083 | 0.229 | −0.071 | 0.083 | 0.044 | 0.019 | 0.03 | 0.03 | 0.03 |
| 696 | −0.117 | 0.274 | −0.100 | 0.118 | 0.062 | 0.026 | 0.04 | 0.04 | 0.04 |
| 680 | −0.125 | 0.284 | −0.106 | 0.125 | 0.069 | 0.028 | 0.04 | 0.04 | 0.04 |
| 642 | −0.155 | 0.315 | −0.132 | 0.154 | 0.088 | 0.037 | 0.05 | 0.05 | 0.05 |
| 615 | −0.184 | 0.347 | −0.161 | 0.186 | 0.113 | 0.049 | 0.06 | 0.06 | 0.06 |
| 600 | −0.222 | 0.378 | −0.198 | 0.223 | 0.150 | 0.080 | 0.09 | 0.09 | 0.09 |
| 562 | −0.432 | 0.534 | −0.421 | 0.436 | 0.394 | 0.358 | 0.36 | 0.36 | 0.36 |
| 535 | −0.576 | 0.642 | −0.572 | 0.581 | 0.558 | 0.546 | 0.55 | 0.55 | 0.55 |
| 520 | −0.643 | 0.695 | −0.641 | 0.647 | 0.633 | 0.625 | 0.63 | 0.62 | 0.62 |
| 508 | −0.686 | 0.727 | −0.684 | 0.689 | 0.677 | 0.673 | 0.67 | 0.67 | 0.67 |
| 482 | −0.763 | 0.790 | −0.762 | 0.764 | 0.759 | 0.757 | 0.76 | 0.76 | 0.76 |
| 450 | −0.833 | 0.848 | −0.833 | 0.834 | 0.832 | 0.831 | 0.83 | 0.83 | 0.83 |
| 428 | −0.870 | 0.880 | −0.870 | 0.870 | 0.869 | 0.869 | 0.87 | 0.87 | 0.87 |
| 390 | −0.919 | 0.923 | −0.919 | 0.919 | 0.918 | 0.918 | 0.92 | 0.92 | 0.92 |
| 340 | −0.962 | 0.963 | −0.962 | 0.962 | 0.962 | 0.962 | 0.96 | 0.96 | 0.96 |
| 300 | −0.977 | 0.978 | −0.977 | 0.977 | 0.977 | 0.977 | 0.98 | 0.98 | 0.98 |
| 260 | −0.989 | 0.989 | −0.989 | 0.989 | 0.989 | 0.989 | 0.99 | 0.99 | 0.99 |
| 225 | −0.994 | 0.994 | −0.994 | 0.994 | 0.994 | 0.994 | 0.99 | 0.99 | 0.99 |
| 195 | −0.997 | 0.997 | −0.997 | 0.997 | 0.997 | 0.997 | 1.00 | 1.00 | 1.00 |
| 170 | −0.998 | 0.998 | −0.998 | 0.998 | 0.998 | 0.998 | 1.00 | 1.00 | 1.00 |
| 145 | −0.998 | 0.998 | −0.998 | 0.998 | 0.998 | 0.998 | 1.00 | 1.00 | 1.00 |
| 125 | −0.999 | 0.999 | −0.999 | 0.999 | 0.999 | 0.999 | 1.00 | 1.00 | 1.00 |
| 105 | −0.999 | 0.999 | −0.999 | 0.999 | 0.999 | 0.999 | 1.00 | 1.00 | 1.00 |
| 90 | −0.999 | 0.999 | −0.999 | 0.999 | 0.999 | 0.999 | 1.00 | 1.00 | 1.00 |
| 75 | −1.000 | 1.000 | −1.000 | 1.000 | 1.000 | 1.000 | 1.00 | 1.00 | 1.00 |
| 62 | −1.000 | 1.000 | −1.000 | 1.000 | 1.000 | 1.000 | 1.00 | 1.00 | 1.00 |
| 50 | −1.000 | 1.000 | −1.000 | 1.000 | 1.000 | 1.000 | 1.00 | 1.00 | 1.00 |
| 40 | −1.000 | 1.000 | −1.000 | 1.000 | 1.000 | 1.000 | 1.00 | 1.00 | 1.00 |

The three sizes side by side, as 6×6×6 / 6×12×12 / 12×12×12 cells, with about 2667 / 300 / 94 kept sweeps at each temperature. A larger box whose energy stays above a smaller one's may have fallen out of equilibrium, and its entropy is then too high
| T (K) | Energy (meV/atom) | Heat capacity (k per shared site) | Strongest wave of Sn/Pb |
| --- | --- | --- | --- |
| 40000 | 3.89 / 3.88 / 3.88 | 0.00 / 0.00 / 0.00 | 0.05 / 0.02 / 0.01 |
| 16000 | 3.87 / 3.86 / 3.85 | 0.00 / 0.00 / 0.00 | 0.05 / 0.02 / 0.01 |
| 9000 | 3.84 / 3.83 / 3.83 | 0.00 / 0.00 / 0.00 | 0.05 / 0.02 / 0.01 |
| 6000 | 3.82 / 3.80 / 3.80 | 0.00 / 0.00 / 0.00 | 0.05 / 0.02 / 0.01 |
| 4000 | 3.78 / 3.76 / 3.76 | 0.00 / 0.00 / 0.00 | 0.05 / 0.02 / 0.01 |
| 3000 | 3.73 / 3.72 / 3.71 | 0.01 / 0.01 / 0.01 | 0.05 / 0.02 / 0.01 |
| 2400 | 3.68 / 3.67 / 3.66 | 0.01 / 0.01 / 0.01 | 0.05 / 0.02 / 0.01 |
| 2000 | 3.63 / 3.62 / 3.62 | 0.02 / 0.02 / 0.02 | 0.05 / 0.02 / 0.01 |
| 1700 | 3.58 / 3.57 / 3.56 | 0.02 / 0.02 / 0.02 | 0.05 / 0.02 / 0.01 |
| 1450 | 3.51 / 3.50 / 3.49 | 0.03 / 0.03 / 0.03 | 0.06 / 0.02 / 0.01 |
| 1200 | 3.41 / 3.40 / 3.39 | 0.05 / 0.05 / 0.06 | 0.06 / 0.02 / 0.01 |
| 1050 | 3.32 / 3.30 / 3.30 | 0.08 / 0.08 / 0.07 | 0.06 / 0.02 / 0.01 |
| 900 | 3.19 / 3.17 / 3.16 | 0.12 / 0.12 / 0.11 | 0.07 / 0.03 / 0.02 |
| 780 | 3.01 / 3.00 / 3.00 | 0.19 / 0.19 / 0.18 | 0.09 / 0.03 / 0.02 |
| 696 | 2.82 / 2.82 / 2.82 | 0.32 / 0.28 / 0.27 | 0.11 / 0.04 / 0.03 |
| 680 | 2.77 / 2.78 / 2.78 | 0.37 / 0.32 / 0.28 | 0.12 / 0.05 / 0.03 |
| 642 | 2.58 / 2.64 / 2.66 | 0.63 / 0.44 / 0.39 | 0.16 / 0.06 / 0.04 |
| 615 | 2.39 / 2.51 / 2.54 | 0.97 / 0.63 / 0.50 | 0.21 / 0.08 / 0.05 |
| 600 | 2.23 / 2.39 / 2.42 | 1.15 / 0.91 / 0.88 | 0.26 / 0.11 / 0.08 |
| 562 | 1.71 / 1.80 / 1.80 | 1.60 / 1.83 / 1.65 | 0.44 / 0.37 / 0.36 |
| 535 | 1.27 / 1.35 / 1.38 | 1.31 / 1.33 / 1.39 | 0.61 / 0.56 / 0.55 |
| 520 | 1.11 / 1.16 / 1.18 | 1.21 / 1.08 / 1.07 | 0.66 / 0.63 / 0.63 |
| 508 | 0.96 / 1.04 / 1.05 | 1.04 / 1.05 / 0.98 | 0.71 / 0.68 / 0.67 |
| 482 | 0.73 / 0.80 / 0.80 | 0.82 / 0.85 / 0.82 | 0.79 / 0.76 / 0.76 |
| 450 | 0.52 / 0.58 / 0.57 | 0.63 / 0.64 / 0.57 | 0.85 / 0.83 / 0.83 |
| 428 | 0.40 / 0.43 / 0.45 | 0.51 / 0.57 / 0.47 | 0.89 / 0.87 / 0.87 |
| 390 | 0.23 / 0.26 / 0.27 | 0.37 / 0.37 / 0.30 | 0.93 / 0.92 / 0.92 |
| 340 | 0.08 / 0.12 / 0.12 | 0.23 / 0.23 / 0.18 | 0.97 / 0.96 / 0.96 |
| 300 | 0.00 / 0.04 / 0.06 | 0.11 / 0.11 / 0.10 | 0.99 / 0.98 / 0.98 |
| 260 | −0.02 / −0.01 / 0.02 | 0.02 / 0.03 / 0.03 | 1.00 / 0.99 / 0.99 |
| 225 | −0.03 / −0.02 / 0.00 | 0.00 / 0.01 / 0.02 | 1.00 / 1.00 / 0.99 |
| 195 | −0.03 / −0.03 / −0.01 | 0.00 / 0.01 / 0.01 | 1.00 / 1.00 / 1.00 |
| 170 | −0.03 / −0.03 / −0.02 | 0.00 / 0.00 / 0.00 | 1.00 / 1.00 / 1.00 |
| 145 | −0.03 / −0.03 / −0.02 | 0.00 / 0.00 / 0.01 | 1.00 / 1.00 / 1.00 |
| 125 | −0.03 / −0.03 / −0.02 | 0.00 / 0.00 / 0.00 | 1.00 / 1.00 / 1.00 |
| 105 | −0.03 / −0.03 / −0.02 | 0.00 / 0.00 / 0.00 | 1.00 / 1.00 / 1.00 |
| 90 | −0.03 / −0.03 / −0.02 | 0.00 / 0.00 / 0.00 | 1.00 / 1.00 / 1.00 |
| 75 | −0.03 / −0.03 / −0.02 | 0.00 / 0.00 / 0.00 | 1.00 / 1.00 / 1.00 |
| 62 | −0.03 / −0.03 / −0.02 | 0.00 / 0.00 / 0.00 | 1.00 / 1.00 / 1.00 |
| 50 | −0.03 / −0.03 / −0.02 | 0.00 / 0.00 / 0.00 | 1.00 / 1.00 / 1.00 |
| 40 | −0.03 / −0.03 / −0.02 | 0.00 / 0.00 / 0.00 | 1.00 / 1.00 / 1.00 |
